# More states and competing phases in DFT: Ca2Sn5I2O6

DFT here is VASP in r²SCAN+rVV10.

CaSn2I2O2, as DFT relaxed it:
P21/m; a 7.873, b 5.773, c 7.886, α 90.0, β 92.8, γ 90.0
Ca 2e 0.941 0.250 0.867
Sn 2e 0.740 0.250 0.242
Sn 2e 0.647 0.750 0.975
I 2e 0.459 0.750 0.309
I 2e 0.881 0.750 0.630
O 4f 0.177 0.498 0.936
Ca has 7 I/O at 2.35–3.46 Å; Sn has 3 or 4 I/O at 2.09–3.36 Å.

The relaxation of CaSn2I2O2 on the coarser k-mesh, printed by the script:
step   energy/eV  volume/Å³  force/(eV/Å)  pressure/GPa  cycles
   1   -263.9031    350.585        0.1962         0.815      11
   2   -263.9146    357.637        0.1923         0.277      14
   3  -263.92568    357.983        0.0169         0.022      15

VASP's OSZICAR for CaSn2I2O2, on the final 4×3×3 k-mesh:
       N       E                     dE             d eps       ncg     rms          rms(c)
DAV:   1    -0.263880978532E+03   -0.26388E+03   -0.37415E+00  5008   0.229E+01    0.266E+00
DAV:   2    -0.263921770494E+03   -0.40792E-01   -0.36446E-01  5040   0.885E+00    0.186E+00
DAV:   3    -0.263938882848E+03   -0.17112E-01   -0.98023E-02  5040   0.441E+00    0.767E-01
DAV:   4    -0.263940991274E+03   -0.21084E-02   -0.15952E-02  5040   0.276E+00    0.370E-01
DAV:   5    -0.263941412059E+03   -0.42078E-03   -0.61549E-03  5040   0.101E+00    0.175E-01
DAV:   6    -0.263941142891E+03    0.26917E-03   -0.99943E-04  5040   0.748E-01    0.722E-02
DAV:   7    -0.263940977005E+03    0.16589E-03   -0.25737E-04  3696   0.252E-01    0.271E-02
DAV:   8    -0.263941007712E+03   -0.30707E-04   -0.71292E-05  4160   0.146E-01    0.192E-02
DAV:   9    -0.263940934126E+03    0.73586E-04   -0.27317E-05  3352   0.510E-02    0.732E-03
DAV:  10    -0.263940938728E+03   -0.46020E-05   -0.20534E-06  2160   0.579E-02    0.269E-03
DAV:  11    -0.263940928489E+03    0.10239E-04   -0.22909E-06  2160   0.365E-02    0.162E-03
DAV:  12    -0.263940924298E+03    0.41913E-05   -0.19700E-06  2160   0.378E-02
   1 F= -.26394092E+03 E0= -.26394092E+03  d E =-.310093E-11

Ca2Sn3I2O4, as DFT relaxed it:
Cm; a 11.738, b 6.806, c 12.560, α 90.0, β 90.6, γ 90.0
Ca 2a 0.320 0.000 0.652
Ca 2a 0.648 0.000 0.549
Ca 2a 0.341 0.000 0.152
Ca 2a 0.679 0.000 0.049
Sn 4b 0.578 0.242 0.775
Sn 2a 0.821 0.000 0.770
Sn 4b 0.593 0.242 0.271
Sn 2a 0.836 0.000 0.277
I 2a 0.009 0.000 0.543
I 2a 0.324 0.000 0.910
I 2a 0.994 0.000 0.043
I 2a 0.348 0.000 0.411
O 2a 0.663 0.000 0.862
O 4b 0.728 0.210 0.677
O 2a 0.512 0.000 0.682
O 2a 0.672 0.000 0.363
O 4b 0.745 0.215 0.180
O 2a 0.533 0.000 0.175
Ca has 4 or 5 I/O at 2.27–3.25 Å; Sn has 3 or 4 I/O at 2.14–3.50 Å.

The relaxation of Ca2Sn3I2O4 on the coarser k-mesh, printed by the script:
step   energy/eV  volume/Å³  force/(eV/Å)  pressure/GPa  cycles
   1   -377.6755    499.359        0.2727         0.841      14
   2  -377.67936    509.411        0.2783          0.06      17
   3  -377.70593    504.818        0.0346         0.009      13
   4  -377.97609    504.818        0.1118        -0.241      13
   5   -377.9721    494.787        0.1072         0.586      15
   6  -377.98731    500.527        0.0485         0.184      14
   7  -377.98813    501.658        0.0241        -0.092      16

VASP's OSZICAR for Ca2Sn3I2O4, on the final 4×4×2 k-mesh:
       N       E                     dE             d eps       ncg     rms          rms(c)
DAV:   1    -0.377957604933E+03   -0.37796E+03   -0.58001E+00  6256   0.262E+01    0.326E+00
DAV:   2    -0.377963872769E+03   -0.62678E-02   -0.70773E-01  7168   0.131E+01    0.191E+00
DAV:   3    -0.377984710727E+03   -0.20838E-01   -0.28702E-01  7168   0.516E+00    0.138E+00
DAV:   4    -0.377985883454E+03   -0.11727E-02   -0.60492E-02  7168   0.413E+00    0.933E-01
DAV:   5    -0.377990177376E+03   -0.42939E-02   -0.24123E-02  7168   0.151E+00    0.319E-01
DAV:   6    -0.377988462483E+03    0.17149E-02   -0.55977E-03  6944   0.117E+00    0.761E-02
DAV:   7    -0.377988449601E+03    0.12881E-04   -0.21416E-03  7104   0.408E-01    0.491E-02
DAV:   8    -0.377988433447E+03    0.16155E-04   -0.22983E-04  4936   0.197E-01    0.461E-02
DAV:   9    -0.377988368955E+03    0.64492E-04   -0.65746E-05  5232   0.105E-01    0.324E-02
DAV:  10    -0.377988302009E+03    0.66946E-04   -0.16728E-05  3368   0.782E-02    0.117E-02
DAV:  11    -0.377988300954E+03    0.10549E-05   -0.38489E-05  4216   0.702E-02
   1 F= -.37798830E+03 E0= -.37798830E+03  d E =-.438526E-33

CaSn3I2O3, as DFT relaxed it:
P-1; a 6.414, b 7.811, c 9.452, α 101.1, β 99.2, γ 107.4
Ca 2i 0.759 0.552 0.439
Sn 2i 0.776 0.859 0.769
Sn 2i 0.238 0.954 0.571
Sn 2i 0.766 0.393 0.758
I 2i 0.194 0.757 0.858
I 2i 0.242 0.280 0.867
O 2i 0.854 0.330 0.551
O 2i 0.626 0.573 0.662
O 2i 0.885 0.880 0.568
Ca has 7 I/O at 2.32–3.45 Å; Sn has 3 or 5 I/O at 2.11–3.40 Å.

The relaxation of CaSn3I2O3 on the coarser k-mesh, printed by the script:
step   energy/eV  volume/Å³  force/(eV/Å)  pressure/GPa  cycles
   1  -329.37596    423.524        0.2231         0.791      13
   2    -329.385    432.045         0.227         0.252      16
   3  -329.40133     430.82        0.0285        -0.002      13
   4  -329.40186    431.109          0.01        -0.041      20

VASP's OSZICAR for CaSn3I2O3, on the final 4×3×3 k-mesh:
       N       E                     dE             d eps       ncg     rms          rms(c)
DAV:   1    -0.329379668738E+03   -0.32938E+03   -0.45869E+00  7272   0.235E+01    0.290E+00
DAV:   2    -0.329377002725E+03    0.26660E-02   -0.58282E-01  8104   0.124E+01    0.165E+00
DAV:   3    -0.329399342848E+03   -0.22340E-01   -0.23588E-01  8208   0.441E+00    0.119E+00
DAV:   4    -0.329400823198E+03   -0.14804E-02   -0.37295E-02  8208   0.404E+00    0.812E-01
DAV:   5    -0.329403958804E+03   -0.31356E-02   -0.19418E-02  8168   0.141E+00    0.202E-01
DAV:   6    -0.329403758296E+03    0.20051E-03   -0.33010E-03  8152   0.616E-01    0.815E-02
DAV:   7    -0.329403520472E+03    0.23782E-03   -0.40080E-04  7952   0.290E-01    0.418E-02
DAV:   8    -0.329403518116E+03    0.23560E-05   -0.59515E-05  5616   0.196E-01    0.192E-02
DAV:   9    -0.329403389207E+03    0.12891E-03   -0.55921E-05  5336   0.107E-01    0.100E-02
DAV:  10    -0.329403403230E+03   -0.14022E-04   -0.19958E-05  4080   0.873E-02    0.651E-03
DAV:  11    -0.329403395053E+03    0.81764E-05   -0.11128E-05  4088   0.437E-02    0.612E-03
DAV:  12    -0.329403392618E+03    0.24351E-05   -0.26396E-06  3480   0.436E-02
   1 F= -.32940339E+03 E0= -.32940339E+03  d E =-.211548E-31

CaSnO2, as DFT relaxed it:
P21/c; a 6.949, b 6.745, c 5.707, α 90.0, β 90.8, γ 90.0
Ca 4e 0.104 0.591 0.259
Sn 4e 0.364 0.111 0.240
O 4e 0.166 0.597 0.653
O 4e 0.197 0.186 0.532
Ca has 4 O at 2.24–2.37 Å; Sn has 3 O at 2.02–2.15 Å.

The relaxation of CaSnO2 on the coarser k-mesh, printed by the script:
step   energy/eV  volume/Å³  force/(eV/Å)  pressure/GPa  cycles
   1  -227.86796     267.51        0.3098         0.355      11
   2  -227.85572    262.189        0.3033         1.385      13
   3  -227.87864    266.892        0.0125         0.089      17
   4  -227.87889    267.325        0.0088         0.111      16
   5   -227.8736    269.489        0.0345        -0.418      17
   6  -227.87851    267.756        0.0043        -0.162      13
   7  -227.87874    267.462         0.004        -0.047      17

VASP's OSZICAR for CaSnO2, on the final 4×4×4 k-mesh:
       N       E                     dE             d eps       ncg     rms          rms(c)
DAV:   1    -0.227894943717E+03   -0.22789E+03   -0.40072E+00 10992   0.327E+01    0.319E+00
DAV:   2    -0.227858246451E+03    0.36697E-01   -0.61921E-01 11160   0.156E+01    0.112E+00
DAV:   3    -0.227876563121E+03   -0.18317E-01   -0.22067E-01 11160   0.517E+00    0.108E+00
DAV:   4    -0.227879126184E+03   -0.25631E-02   -0.30839E-02 11160   0.218E+00    0.108E+00
DAV:   5    -0.227880249915E+03   -0.11237E-02   -0.42429E-03 11160   0.608E-01    0.978E-01
DAV:   6    -0.227882034412E+03   -0.17845E-02   -0.17366E-02 11160   0.270E+00    0.503E-01
DAV:   7    -0.227882281016E+03   -0.24660E-03   -0.35672E-03 10832   0.529E-01    0.449E-01
DAV:   8    -0.227882152370E+03    0.12865E-03   -0.49662E-04  9976   0.354E-01    0.330E-01
DAV:   9    -0.227881949436E+03    0.20293E-03   -0.28433E-04  8488   0.320E-01    0.208E-01
DAV:  10    -0.227881819065E+03    0.13037E-03   -0.93774E-04 10728   0.602E-01    0.578E-02
DAV:  11    -0.227881838991E+03   -0.19926E-04   -0.20411E-04  8904   0.193E-01    0.401E-02
DAV:  12    -0.227881838815E+03    0.17549E-06   -0.21805E-05  5528   0.689E-02
   1 F= -.22788184E+03 E0= -.22788184E+03  d E =-.252101E-40

CaSn2O3, as DFT relaxed it:
C2/m; a 14.442, b 3.311, c 9.917, α 90.0, β 119.2, γ 90.0
Ca 4i 0.360 0.000 0.971
Sn 4i 0.868 0.500 0.301
Sn 4i 0.111 0.000 0.317
O 4i 0.161 0.000 0.861
O 4i 0.965 0.500 0.829
O 4i 0.705 0.500 0.212
Ca has 7 O at 2.30–2.53 Å; Sn has 3 O at 2.07–2.20 Å.

The relaxation of CaSn2O3 on the coarser k-mesh, printed by the script:
step   energy/eV  volume/Å³  force/(eV/Å)  pressure/GPa  cycles
   1  -179.77913    206.072          0.26         0.719      13
   2  -179.77431    210.217        0.2565        -0.045      13
   3  -179.78695    207.038        0.0076         0.032      13

VASP's OSZICAR for CaSn2O3, on the final 7×4×3 k-mesh:
       N       E                     dE             d eps       ncg     rms          rms(c)
DAV:   1    -0.179748624289E+03   -0.17975E+03   -0.29908E+00 11892   0.257E+01    0.200E+00
DAV:   2    -0.179771510679E+03   -0.22886E-01   -0.35926E-01 12556   0.939E+00    0.112E+00
DAV:   3    -0.179785718261E+03   -0.14208E-01   -0.90162E-02 12556   0.315E+00    0.910E-01
DAV:   4    -0.179790721773E+03   -0.50035E-02   -0.15515E-02 12556   0.285E+00    0.440E-01
DAV:   5    -0.179790824462E+03   -0.10269E-03   -0.82800E-03 12556   0.111E+00    0.135E-01
DAV:   6    -0.179791135739E+03   -0.31128E-03   -0.13482E-03 12556   0.767E-01    0.554E-02
DAV:   7    -0.179791035522E+03    0.10022E-03   -0.31626E-04 10468   0.228E-01    0.199E-02
DAV:   8    -0.179790971857E+03    0.63665E-04   -0.71152E-05  9628   0.103E-01    0.865E-03
DAV:   9    -0.179790930682E+03    0.41175E-04   -0.11252E-05  6460   0.589E-02    0.307E-03
DAV:  10    -0.179790920360E+03    0.10322E-04   -0.21695E-06  5332   0.613E-02    0.122E-03
DAV:  11    -0.179790921164E+03   -0.80326E-06   -0.17478E-06  5332   0.423E-02
   1 F= -.17979092E+03 E0= -.17979092E+03  d E =-.759968E-39

Sn4I2O3, as DFT relaxed it:
P-1; a 6.763, b 7.628, c 9.894, α 99.8, β 106.9, γ 92.6
Sn 2i 0.216 0.902 0.993
Sn 2i 0.857 0.555 0.685
Sn 2i 0.201 0.399 0.956
Sn 2i 0.884 0.066 0.652
I 2i 0.260 0.695 0.647
I 2i 0.492 0.222 0.686
O 2i 0.005 0.334 0.745
O 2i 0.965 0.024 0.866
O 2i 0.038 0.640 0.936
Sn has 3 or 4 I/O at 2.08–3.36 Å.

The relaxation of Sn4I2O3 on the coarser k-mesh, printed by the script:
step   energy/eV  volume/Å³  force/(eV/Å)  pressure/GPa  cycles
   1   -346.2989    466.776        0.2354         0.958      24
   2  -346.31025    476.162        0.2325          0.64      15
   3  -346.32507    478.362        0.0197         -0.01      16
   4  -346.32505    478.704        0.0268        -0.063      18
   5  -346.32588    478.593        0.0083        -0.016      16

VASP's OSZICAR for Sn4I2O3, on the final 4×3×3 k-mesh:
       N       E                     dE             d eps       ncg     rms          rms(c)
DAV:   1    -0.346469924459E+03   -0.34647E+03   -0.41275E+00  7464   0.341E+01    0.364E+00
DAV:   2    -0.346270958023E+03    0.19897E+00   -0.10252E+00  7864   0.239E+01    0.161E+00
DAV:   3    -0.346313151909E+03   -0.42194E-01   -0.49177E-01  8328   0.786E+00    0.133E+00
DAV:   4    -0.346316571299E+03   -0.34194E-02   -0.60540E-02  8280   0.451E+00    0.959E-01
DAV:   5    -0.346327760102E+03   -0.11189E-01   -0.34777E-02  8280   0.467E+00    0.436E-01
DAV:   6    -0.346323207255E+03    0.45528E-02   -0.60029E-03  8208   0.265E+00    0.118E-01
DAV:   7    -0.346323599629E+03   -0.39237E-03   -0.56878E-03  8192   0.520E-01    0.109E-01
DAV:   8    -0.346323710300E+03   -0.11067E-03   -0.42260E-04  7184   0.348E-01    0.149E-01
DAV:   9    -0.346323718756E+03   -0.84557E-05   -0.12329E-04  6016   0.114E-01    0.161E-01
DAV:  10    -0.346323753066E+03   -0.34310E-04   -0.73568E-06  3784   0.133E-01    0.191E-01
DAV:  11    -0.346326305505E+03   -0.25524E-02   -0.58522E-03  7992   0.142E+00    0.589E-01
DAV:  12    -0.346325724450E+03    0.58106E-03   -0.12137E-03  7040   0.388E-01    0.554E-01
DAV:  13    -0.346325616223E+03    0.10823E-03   -0.63570E-05  6224   0.822E-02    0.544E-01
DAV:  14    -0.346325672510E+03   -0.56287E-04   -0.37158E-06  3088   0.484E-02    0.549E-01
DAV:  15    -0.346325028499E+03    0.64401E-03   -0.17618E-04  6232   0.217E-01    0.482E-01
DAV:  16    -0.346323304843E+03    0.17237E-02   -0.36073E-03  7624   0.866E-01    0.182E-01
DAV:  17    -0.346323298630E+03    0.62129E-05   -0.73890E-04  7528   0.185E-01    0.135E-01
DAV:  18    -0.346323254529E+03    0.44101E-04   -0.76280E-05  5776   0.127E-01    0.112E-01
DAV:  19    -0.346323250958E+03    0.35711E-05   -0.80388E-06  3272   0.895E-02
   1 F= -.34632325E+03 E0= -.34632325E+03  d E =-.827304E-15

CaSnI2O, as DFT relaxed it:
C2/m; a 16.137, b 4.190, c 9.230, α 90.0, β 109.7, γ 90.0
Ca 4i 0.840 0.500 0.035
Sn 4i 0.225 0.000 0.310
I 4i 0.069 0.500 0.230
I 4i 0.879 0.000 0.332
O 4i 0.208 0.000 0.080
Ca has 7 I/O at 2.30–3.52 Å; Sn has 5 I/O at 2.05–3.21 Å.

The relaxation of CaSnI2O on the coarser k-mesh, printed by the script:
step   energy/eV  volume/Å³  force/(eV/Å)  pressure/GPa  cycles
   1  -197.61965    287.588        0.2448         0.606      14
   2  -197.62866    293.375         0.232         0.169      11
   3  -197.63467    293.692        0.0159         0.005      15

VASP's OSZICAR for CaSnI2O, on the final 6×3×3 k-mesh:
       N       E                     dE             d eps       ncg     rms          rms(c)
DAV:   1    -0.197662595698E+03   -0.19766E+03   -0.31335E+00  6192   0.244E+01    0.324E+00
DAV:   2    -0.197641181923E+03    0.21414E-01   -0.32469E-01  6360   0.900E+00    0.172E+00
DAV:   3    -0.197640714928E+03    0.46699E-03   -0.11732E-01  6608   0.695E+00    0.821E-01
DAV:   4    -0.197642364376E+03   -0.16494E-02   -0.32143E-02  6160   0.254E+00    0.510E-01
DAV:   5    -0.197642330059E+03    0.34317E-04   -0.93037E-03  6312   0.166E+00    0.146E-01
DAV:   6    -0.197642425608E+03   -0.95549E-04   -0.23445E-03  6576   0.767E-01    0.136E-01
DAV:   7    -0.197642368647E+03    0.56961E-04   -0.32164E-04  6544   0.352E-01    0.805E-02
DAV:   8    -0.197642251758E+03    0.11689E-03   -0.18475E-04  6152   0.233E-01    0.353E-02
DAV:   9    -0.197642156773E+03    0.94985E-04   -0.24697E-04  6096   0.284E-01    0.392E-02
DAV:  10    -0.197642171433E+03   -0.14660E-04   -0.15068E-05  4240   0.756E-02    0.274E-02
DAV:  11    -0.197642156736E+03    0.14697E-04   -0.15611E-05  4288   0.658E-02    0.795E-03
DAV:  12    -0.197642156288E+03    0.44793E-06   -0.16942E-05  4120   0.407E-02
   1 F= -.19764216E+03 E0= -.19764216E+03  d E =-.470753E-27

CaO, as DFT relaxed it:
Fm-3m; a 4.777, b 4.777, c 4.777, α 90.0, β 90.0, γ 90.0
Ca 4a 0.000 0.000 0.000
O 4b 0.500 0.000 0.000
Ca has 6 O at 2.39 Å.

The relaxation of CaO on the coarser k-mesh, printed by the script:
step  energy/eV  volume/Å³  force/(eV/Å)  pressure/GPa  cycles
   1    -24.029     27.598             0        -1.466       8
   2  -24.03056      27.25             0         0.041      10

VASP's OSZICAR for CaO, on the final 8×8×8 k-mesh:
       N       E                     dE             d eps       ncg     rms          rms(c)
DAV:   1    -0.240864513313E+02   -0.24086E+02   -0.12873E+00  2320   0.599E+00    0.151E+00
DAV:   2    -0.240338835320E+02    0.52568E-01   -0.37497E-01  2912   0.306E+00    0.105E+00
DAV:   3    -0.240309543032E+02    0.29292E-02   -0.92681E-03  2672   0.598E-01    0.353E-01
DAV:   4    -0.240305406448E+02    0.41366E-03   -0.12870E-03  2736   0.309E-01    0.766E-02
DAV:   5    -0.240305692727E+02   -0.28628E-04   -0.12691E-04  2800   0.535E-02    0.267E-02
DAV:   6    -0.240305780617E+02   -0.87890E-05   -0.19935E-05  2352   0.396E-02    0.663E-03
DAV:   7    -0.240305776642E+02    0.39751E-06   -0.89534E-07  2160   0.656E-03
   1 F= -.24030578E+02 E0= -.24030578E+02  d E =-.964138E-44

SnO, as DFT relaxed it:
P4/nmm (origin choice 1); a 3.799, b 3.799, c 4.788, α 90.0, β 90.0, γ 90.0
Sn 2c 0.000 0.500 0.240
O 2a 0.500 0.500 0.000
Sn has 4 O at 2.22 Å.

The relaxation of SnO on the coarser k-mesh, printed by the script:
step  energy/eV  volume/Å³  force/(eV/Å)  pressure/GPa  cycles
   1  -65.83382     72.066        0.0742        -1.022      11
   2  -65.84218     70.632        0.0673        -0.401      12
   3  -65.84531     68.725        0.0149         0.217      12
   4  -65.84552     69.124        0.0033             0      12

VASP's OSZICAR for SnO, on the final 6×6×5 k-mesh:
       N       E                     dE             d eps       ncg     rms          rms(c)
DAV:   1    -0.658353399204E+02   -0.65835E+02   -0.11256E+00  4432   0.157E+01    0.975E-01
DAV:   2    -0.658415171726E+02   -0.61773E-02   -0.51909E-02  4096   0.167E+00    0.661E-01
DAV:   3    -0.658473970775E+02   -0.58799E-02   -0.17472E-02  3952   0.863E-01    0.191E-01
DAV:   4    -0.658477494786E+02   -0.35240E-03   -0.22285E-03  4688   0.308E-01    0.514E-02
DAV:   5    -0.658476641203E+02    0.85358E-04   -0.14020E-04  3824   0.171E-01    0.175E-02
DAV:   6    -0.658476406910E+02    0.23429E-04   -0.19308E-05  4736   0.395E-02    0.125E-02
DAV:   7    -0.658475747186E+02    0.65972E-04   -0.21979E-05  3824   0.328E-02    0.445E-03
DAV:   8    -0.658475870645E+02   -0.12346E-04   -0.12106E-06  3472   0.985E-03    0.109E-03
DAV:   9    -0.658475858405E+02    0.12240E-05   -0.15874E-07  2640   0.535E-03    0.529E-04
DAV:  10    -0.658475859836E+02   -0.14307E-06   -0.83472E-08  2720   0.489E-03
   1 F= -.65847586E+02 E0= -.65847548E+02  d E =-.764503E-04

Ca3Sn2O7, as DFT relaxed it:
Cmc21; a 19.613, b 5.542, c 5.707, α 90.0, β 90.0, γ 90.0
Ca 4a 0.000 0.763 0.806
Ca 8b 0.192 0.758 0.693
Sn 8b 0.400 0.751 0.750
O 8b 0.201 0.160 0.787
O 8b 0.121 0.447 0.452
O 8b 0.078 0.947 0.551
O 4a 0.000 0.355 0.711
Ca has 6 or 8 O at 2.25–2.78 Å; Sn has 6 O at 2.04–2.08 Å.

The relaxation of Ca3Sn2O7 on the coarser k-mesh, printed by the script:
step   energy/eV  volume/Å³  force/(eV/Å)  pressure/GPa  cycles
   1  -312.39112    313.469        0.0327        -1.527      10
   2  -312.40921    310.156        0.0151         0.064      13

VASP's OSZICAR for Ca3Sn2O7, on the final 5×4×3 k-mesh:
       N       E                     dE             d eps       ncg     rms          rms(c)
DAV:   1    -0.312365589981E+03   -0.31237E+03   -0.54366E+00 10912   0.255E+01    0.341E+00
DAV:   2    -0.312407836355E+03   -0.42246E-01   -0.82069E-01 12472   0.958E+00    0.214E+00
DAV:   3    -0.312408887558E+03   -0.10512E-02   -0.16009E-01 12480   0.527E+00    0.124E+00
DAV:   4    -0.312410096066E+03   -0.12085E-02   -0.33716E-02 12464   0.233E+00    0.965E-01
DAV:   5    -0.312411689722E+03   -0.15937E-02   -0.77025E-03 12480   0.702E-01    0.485E-01
DAV:   6    -0.312411190607E+03    0.49912E-03   -0.27673E-03 12112   0.644E-01    0.174E-01
DAV:   7    -0.312411240108E+03   -0.49501E-04   -0.36599E-04  8904   0.215E-01    0.105E-01
DAV:   8    -0.312411232792E+03    0.73160E-05   -0.10375E-04  8592   0.139E-01    0.977E-02
DAV:   9    -0.312411238325E+03   -0.55322E-05   -0.25073E-05  6216   0.112E-01
   1 F= -.31241124E+03 E0= -.31241124E+03  d E =-.382860E-40

CaSn2O5, as DFT relaxed it:
P-1; a 5.408, b 6.090, c 7.434, α 108.3, β 92.1, γ 114.2
Ca 2i 0.845 0.202 0.749
Sn 1e 0.500 0.500 0.000
Sn 2i 0.129 0.764 0.737
Sn 1h 0.500 0.500 0.500
O 2i 0.526 0.168 0.372
O 2i 0.762 0.356 0.064
O 2i 0.805 0.871 0.148
O 2i 0.093 0.322 0.525
O 2i 0.297 0.468 0.237
Ca has 6 O at 2.19–2.53 Å; Sn has 5 or 6 O at 1.99–2.21 Å.

The relaxation of CaSn2O5 on the coarser k-mesh, printed by the script:
step   energy/eV  volume/Å³  force/(eV/Å)  pressure/GPa  cycles
   1  -214.44114    209.703        0.1473        -0.998      10
   2  -214.46521    208.153        0.0496         -0.05      12
   3  -214.46636    208.014        0.0098         0.066      13

VASP's OSZICAR for CaSn2O5, on the final 5×5×4 k-mesh:
       N       E                     dE             d eps       ncg     rms          rms(c)
DAV:   1    -0.214465830585E+03   -0.21447E+03   -0.35341E+00 17980   0.414E+01    0.360E+00
DAV:   2    -0.214458131348E+03    0.76992E-02   -0.49901E-01 18148   0.181E+01    0.173E+00
DAV:   3    -0.214464917874E+03   -0.67865E-02   -0.13709E-01 18156   0.805E+00    0.121E+00
DAV:   4    -0.214467510122E+03   -0.25922E-02   -0.27563E-02 18156   0.206E+00    0.102E+00
DAV:   5    -0.214468325949E+03   -0.81583E-03   -0.39052E-03 18156   0.120E+00    0.182E-01
DAV:   6    -0.214467771973E+03    0.55398E-03   -0.20353E-03 18156   0.152E+00    0.144E-01
DAV:   7    -0.214467789737E+03   -0.17764E-04   -0.57023E-04 18132   0.219E-01    0.320E-02
DAV:   8    -0.214467797016E+03   -0.72792E-05   -0.50452E-05 11556   0.219E-01    0.455E-02
DAV:   9    -0.214467784576E+03    0.12440E-04   -0.88836E-06  8524   0.856E-02    0.254E-02
DAV:  10    -0.214467782303E+03    0.22729E-05   -0.52362E-06  8364   0.101E-01
   1 F= -.21446778E+03 E0= -.21446778E+03  d E =-.152834E-41

Sn2O3, as DFT relaxed it:
R-3; a 5.320, b 5.320, c 20.658, α 90.0, β 90.0, γ 120.0
Sn 6c 0.333 0.667 0.274
Sn 6c 0.667 0.333 0.166
O 18f 0.334 0.014 0.221
Sn has 3 or 6 O at 2.06–2.15 Å.

The relaxation of Sn2O3 on the coarser k-mesh, printed by the script:
step   energy/eV  volume/Å³  force/(eV/Å)  pressure/GPa  cycles
   1  -148.50052    168.477        0.0738        -0.612      17
   2  -148.49561    165.118        0.0757         0.217      12
   3  -148.50712    168.359        0.0178         0.125      12
   4  -148.50712    168.771        0.0105        -0.068      21

VASP's OSZICAR for Sn2O3, on the final 5×6×4 k-mesh:
       N       E                     dE             d eps       ncg     rms          rms(c)
DAV:   1    -0.148755028226E+03   -0.14876E+03   -0.32620E+00 14496   0.526E+01    0.430E+00
DAV:   2    -0.148479801504E+03    0.27523E+00   -0.99111E-01 14984   0.415E+01    0.754E-01
DAV:   3    -0.148503162350E+03   -0.23361E-01   -0.27468E-01 15128   0.567E+00    0.110E+00
DAV:   4    -0.148505205911E+03   -0.20436E-02   -0.17836E-02 15112   0.144E+00    0.126E+00
DAV:   5    -0.148506519134E+03   -0.13132E-02   -0.15369E-03 15080   0.744E-01    0.825E-01
DAV:   6    -0.148507497153E+03   -0.97802E-03   -0.16040E-02 13600   0.383E+00    0.114E+00
DAV:   7    -0.148507479259E+03    0.17894E-04   -0.18514E-03 14688   0.706E-01    0.716E-01
DAV:   8    -0.148507480973E+03   -0.17144E-05   -0.11313E-04 14896   0.128E-01    0.682E-01
DAV:   9    -0.148507492560E+03   -0.11587E-04   -0.47617E-06  7672   0.510E-02    0.721E-01
DAV:  10    -0.148507255934E+03    0.23663E-03   -0.20334E-03 13792   0.112E+00    0.285E-01
DAV:  11    -0.148507248469E+03    0.74649E-05   -0.19578E-04 13632   0.273E-01    0.156E-01
DAV:  12    -0.148507258733E+03   -0.10264E-04   -0.20214E-05 10024   0.680E-02    0.941E-02
DAV:  13    -0.148507275685E+03   -0.16951E-04   -0.87185E-05 12648   0.190E-01    0.503E-02
DAV:  14    -0.148507252845E+03    0.22839E-04   -0.87508E-06  7672   0.104E-01    0.230E-02
DAV:  15    -0.148507253381E+03   -0.53526E-06   -0.81808E-06  7504   0.468E-02
   1 F= -.14850725E+03 E0= -.14850725E+03  d E =-.135234E-14
